# Tests for magnetic moments: Hg2Ge3Ru3Pb4F44

The nominal charges in Hg2Ge3Ru3Pb4F44 are Hg +2, Ge +4, Ru +4, Pb +4 and F -1.

Our DFT code, spin-polarised r²SCAN+U with U in eV of Ru 3.84, polymorph S97, seeded moments: free atoms (some lines and columns)
Crystal: 56 atoms, lattice volume = 790.799 Å³
Starting moments: Σ|m| = 13.52 μB on 13 of 56 sites
SCF iter   1: F=-141400.599671 eV  dr2=1.77e2  M=6.153 μB ∫|m|=10.684 μB
SCF iter   2: F=-141513.720964 eV  dr2=3.25e1  M=9.000 μB ∫|m|=10.393 μB
SCF iter   9: F=-141530.845295 eV  dr2=1.75e-3  M=9.997 μB ∫|m|=10.491 μB
SCF iter  16: F=-141531.995517 eV  dr2=2.23e-6  M=8.000 μB ∫|m|=8.363 μB
SCF converged after 16 iterations
Magnetization: 8.0000 μB (251.0000 up, 243.0000 down)
Absolute magnetization: 8.3839 μB (∫|ρ↑−ρ↓|, with the PAW one-centre terms)
E sigma→0 (E₀):  -141531.995517 eV

Our DFT code, spin-polarised r²SCAN+U with U in eV of Ru 3.84, polymorph S97, seeded moments: nominal charges (some lines and columns)
Crystal: 56 atoms, lattice volume = 790.799 Å³
Starting moments: Σ|m| = 12.92 μB on 13 of 56 sites
SCF iter   1: dr2=1.72e2  M=6.061 μB ∫|m|=10.574 μB
SCF iter   2: dr2=3.11e1  M=9.000 μB ∫|m|=10.262 μB
SCF iter   9: dr2=6.10e-3  M=10.000 μB ∫|m|=10.704 μB
SCF iter  17: F=-141531.995519 eV  dr2=6.46e-7  M=8.000 μB ∫|m|=8.363 μB
SCF converged after 17 iterations
Magnetization: 8.0000 μB (251.0000 up, 243.0000 down)
Absolute magnetization: 8.3838 μB (∫|ρ↑−ρ↓|, with the PAW one-centre terms)
E sigma→0 (E₀):  -141531.995519 eV

Our DFT code, spin-polarised r²SCAN+U with U in eV of Ru 3.84, polymorph S97, seeded moments: last state (some lines and columns)
Crystal: 56 atoms, lattice volume = 790.799 Å³
Starting moments: Σ|m| = 8.67 μB on 12 of 56 sites
SCF iter   1: dr2=1.73e2  M=6.000 μB ∫|m|=8.524 μB
SCF iter   2: dr2=6.41e1  M=8.082 μB ∫|m|=8.946 μB
SCF iter  12: F=-141529.920018 eV  dr2=1.52e0  M=10.000 μB ∫|m|=10.286 μB
SCF iter  22: F=-141531.995518 eV  dr2=1.03e-6  M=8.000 μB ∫|m|=8.363 μB
SCF converged after 22 iterations
Magnetization: 8.0000 μB (251.0000 up, 243.0000 down)
Absolute magnetization: 8.3838 μB (∫|ρ↑−ρ↓|, with the PAW one-centre terms)
E sigma→0 (E₀):  -141531.995518 eV

Our DFT code, spin-polarised r²SCAN+U with U in eV of Ru 3.49, polymorph F3 (state F3-1), seeded moments: free atoms (some lines and columns)
Crystal: 56 atoms, lattice volume = 770.092 Å³
Starting moments: Σ|m| = 13.42 μB on 13 of 56 sites
SCF iter   1: F=-141116.115591 eV  dr2=4.75e2  M=9.627 μB ∫|m|=10.602 μB
SCF iter   2: F=-141417.442161 eV  dr2=1.50e2  M=7.345 μB ∫|m|=10.803 μB
SCF iter  13: F=-141532.397076 eV  dr2=1.05e0  M=8.000 μB ∫|m|=8.462 μB
SCF iter  25: F=-141533.000271 eV  dr2=1.94e-5  M=8.000 μB ∫|m|=8.354 μB
SCF converged after 25 iterations
Magnetization: 8.0000 μB (251.0000 up, 243.0000 down)
Absolute magnetization: 8.3729 μB (∫|ρ↑−ρ↓|, with the PAW one-centre terms)
E sigma→0 (E₀):  -141533.000271 eV

Our DFT code, spin-polarised r²SCAN+U with U in eV of Ru 3.49, polymorph F3 (state F3-1), seeded moments: nominal charges (some lines and columns)
Crystal: 56 atoms, lattice volume = 770.092 Å³
Starting moments: Σ|m| = 12.82 μB on 13 of 56 sites
SCF iter   1: dr2=3.52e2  M=10.779 μB ∫|m|=11.561 μB
SCF iter   2: dr2=1.69e2  M=7.219 μB ∫|m|=10.871 μB
SCF iter  10: F=-141531.794810 eV  dr2=5.92e-2  M=10.000 μB ∫|m|=10.566 μB
SCF iter  19: F=-141532.074502 eV  dr2=1.62e-6  M=10.000 μB ∫|m|=10.338 μB
SCF converged after 19 iterations
Magnetization: 9.9998 μB (251.9999 up, 242.0001 down)
Absolute magnetization: 10.3576 μB (∫|ρ↑−ρ↓|, with the PAW one-centre terms)
E sigma→0 (E₀):  -141532.074485 eV

Our DFT code, spin-polarised r²SCAN+U with U in eV of Ru 3.49, polymorph F3 (state F3-1), seeded moments: last state (some lines and columns)
Crystal: 56 atoms, lattice volume = 770.092 Å³
Starting moments: Σ|m| = 8.58 μB on 11 of 56 sites
SCF iter   1: dr2=7.52e2  M=2.136 μB ∫|m|=4.220 μB
SCF iter   2: dr2=1.39e2  M=7.259 μB ∫|m|=9.139 μB
SCF iter  17: F=-141531.004591 eV  dr2=2.94e0  M=8.000 μB ∫|m|=8.399 μB
SCF iter  32: F=-141533.000269 eV  dr2=1.17e-5  M=8.000 μB ∫|m|=8.354 μB
SCF converged after 32 iterations
Magnetization: 8.0000 μB (251.0000 up, 243.0000 down)
Absolute magnetization: 8.3730 μB (∫|ρ↑−ρ↓|, with the PAW one-centre terms)
E sigma→0 (E₀):  -141533.000269 eV

Our DFT code, spin-polarised r²SCAN+U with U in eV of Ru 3.44, polymorph S100, seeded moments: free atoms (some lines and columns)
Crystal: 56 atoms, lattice volume = 811.267 Å³
Starting moments: Σ|m| = 14.36 μB on 17 of 56 sites
SCF iter   1: F=-141407.781078 eV  dr2=1.68e2  M=6.000 μB ∫|m|=10.656 μB
SCF iter   2: F=-141490.991595 eV  dr2=6.26e1  M=8.465 μB ∫|m|=9.959 μB
SCF iter  10: F=-141532.691555 eV  dr2=1.34e-3  M=9.999 μB ∫|m|=10.572 μB
SCF iter  18: F=-141532.732408 eV  dr2=7.04e-7  M=10.000 μB ∫|m|=10.504 μB
SCF converged after 18 iterations
Magnetization: 10.0000 μB (252.0000 up, 242.0000 down)
Absolute magnetization: 10.4601 μB (∫|ρ↑−ρ↓|, with the PAW one-centre terms)
E sigma→0 (E₀):  -141532.732408 eV

Our DFT code, spin-polarised r²SCAN+U with U in eV of Ru 3.44, polymorph S100, seeded moments: nominal charges (some lines and columns)
Crystal: 56 atoms, lattice volume = 811.267 Å³
Starting moments: Σ|m| = 13.76 μB on 17 of 56 sites
SCF iter   1: dr2=1.70e2  M=6.000 μB ∫|m|=10.478 μB
SCF iter   2: dr2=5.99e1  M=8.615 μB ∫|m|=9.935 μB
SCF iter  11: F=-141532.530018 eV  dr2=1.34e-2  M=8.000 μB ∫|m|=10.583 μB
SCF iter  20: F=-141532.777071 eV  dr2=1.11e-6  M=8.000 μB ∫|m|=10.275 μB
SCF converged after 20 iterations
Magnetization: 8.0000 μB (251.0000 up, 243.0000 down)
Absolute magnetization: 10.2396 μB (∫|ρ↑−ρ↓|, with the PAW one-centre terms)
E sigma→0 (E₀):  -141532.777071 eV

Our DFT code, spin-polarised r²SCAN+U with U in eV of Ru 3.44, polymorph S100, seeded moments: last state (some lines and columns)
Crystal: 56 atoms, lattice volume = 811.267 Å³
Starting moments: Σ|m| = 8.55 μB on 17 of 56 sites
SCF iter   1: dr2=1.72e2  M=5.846 μB ∫|m|=8.295 μB
SCF iter   2: dr2=7.07e1  M=8.004 μB ∫|m|=8.469 μB
SCF iter   9: dr2=2.18e-2  M=8.003 μB ∫|m|=10.088 μB
SCF iter  17: F=-141532.777070 eV  dr2=1.50e-6  M=8.000 μB ∫|m|=10.274 μB
SCF converged after 17 iterations
Magnetization: 8.0000 μB (251.0000 up, 243.0000 down)
Absolute magnetization: 10.2392 μB (∫|ρ↑−ρ↓|, with the PAW one-centre terms)
E sigma→0 (E₀):  -141532.777070 eV

Our DFT code, spin-polarised r²SCAN+U with U in eV of Ru 3.44, polymorph S105, seeded moments: free atoms (some lines and columns)
Crystal: 56 atoms, lattice volume = 821.995 Å³
Starting moments: Σ|m| = 13.48 μB on 12 of 56 sites
SCF iter   1: F=-141395.922078 eV  dr2=1.83e2  M=6.209 μB ∫|m|=11.477 μB
SCF iter   2: F=-141484.281278 eV  dr2=7.16e1  M=8.000 μB ∫|m|=10.152 μB
SCF iter  13: F=-141529.985886 eV  dr2=2.71e0  M=8.000 μB ∫|m|=8.654 μB
SCF iter  24: F=-141532.955816 eV  dr2=4.86e-5  M=8.000 μB ∫|m|=8.414 μB
SCF converged after 24 iterations
Magnetization: 8.0000 μB (251.0000 up, 243.0000 down)
Absolute magnetization: 8.4326 μB (∫|ρ↑−ρ↓|, with the PAW one-centre terms)
E sigma→0 (E₀):  -141532.955816 eV

Our DFT code, spin-polarised r²SCAN+U with U in eV of Ru 3.44, polymorph S105, seeded moments: nominal charges (some lines and columns)
Crystal: 56 atoms, lattice volume = 821.995 Å³
Starting moments: Σ|m| = 12.88 μB on 12 of 56 sites
SCF iter   1: dr2=1.78e2  M=6.198 μB ∫|m|=11.248 μB
SCF iter   2: dr2=7.16e1  M=8.000 μB ∫|m|=10.283 μB
SCF iter  15: F=-141527.133552 eV  dr2=7.25e0  M=8.000 μB ∫|m|=8.783 μB
SCF iter  28: F=-141532.955735 eV  dr2=1.22e-5  M=8.000 μB ∫|m|=8.414 μB
SCF converged after 28 iterations
Magnetization: 8.0000 μB (251.0000 up, 243.0000 down)
Absolute magnetization: 8.4331 μB (∫|ρ↑−ρ↓|, with the PAW one-centre terms)
E sigma→0 (E₀):  -141532.955735 eV

Our DFT code, spin-polarised r²SCAN+U with U in eV of Ru 3.44, polymorph S105, seeded moments: last state (some lines and columns)
Crystal: 56 atoms, lattice volume = 821.995 Å³
Starting moments: Σ|m| = 7.19 μB on 12 of 56 sites
SCF iter   1: dr2=2.04e2  M=4.000 μB ∫|m|=7.523 μB
SCF iter   2: dr2=8.03e1  M=6.087 μB ∫|m|=7.687 μB
SCF iter   9: dr2=3.73e-2  M=8.000 μB ∫|m|=8.404 μB
SCF iter  16: F=-141532.955842 eV  dr2=2.23e-6  M=8.000 μB ∫|m|=8.413 μB
SCF converged after 16 iterations
Magnetization: 8.0000 μB (251.0000 up, 243.0000 down)
Absolute magnetization: 8.4321 μB (∫|ρ↑−ρ↓|, with the PAW one-centre terms)
E sigma→0 (E₀):  -141532.955842 eV

Our DFT code, spin-polarised r²SCAN+U with U in eV of Ru 3.61, polymorph S122, seeded moments: free atoms (some lines and columns)
Crystal: 56 atoms, lattice volume = 820.137 Å³
Starting moments: Σ|m| = 13.56 μB on 13 of 56 sites
SCF iter   1: F=-141395.225507 eV  dr2=1.82e2  M=6.000 μB ∫|m|=11.424 μB
SCF iter   2: F=-141495.713656 eV  dr2=5.87e1  M=8.859 μB ∫|m|=10.395 μB
SCF iter   9: F=-141531.464459 eV  dr2=7.09e-3  M=9.990 μB ∫|m|=10.493 μB
SCF iter  17: F=-141531.505169 eV  dr2=1.34e-6  M=9.992 μB ∫|m|=10.371 μB
SCF converged after 17 iterations
Magnetization: 9.9918 μB (251.9959 up, 242.0041 down)
Absolute magnetization: 10.3827 μB (∫|ρ↑−ρ↓|, with the PAW one-centre terms)
E sigma→0 (E₀):  -141531.504772 eV

Our DFT code, spin-polarised r²SCAN+U with U in eV of Ru 3.61, polymorph S122, seeded moments: nominal charges (some lines and columns)
Crystal: 56 atoms, lattice volume = 820.137 Å³
Starting moments: Σ|m| = 12.96 μB on 13 of 56 sites
SCF iter   1: dr2=1.76e2  M=6.000 μB ∫|m|=11.177 μB
SCF iter   2: dr2=5.79e1  M=8.892 μB ∫|m|=10.309 μB
SCF iter  11: F=-141531.204058 eV  dr2=6.80e-2  M=10.000 μB ∫|m|=10.665 μB
SCF iter  20: F=-141531.505168 eV  dr2=1.69e-6  M=9.992 μB ∫|m|=10.371 μB
SCF converged after 20 iterations
Magnetization: 9.9918 μB (251.9959 up, 242.0041 down)
Absolute magnetization: 10.3829 μB (∫|ρ↑−ρ↓|, with the PAW one-centre terms)
E sigma→0 (E₀):  -141531.504770 eV

Our DFT code, spin-polarised r²SCAN+U with U in eV of Ru 3.61, polymorph S122, seeded moments: last state (some lines and columns)
Crystal: 56 atoms, lattice volume = 820.137 Å³
Starting moments: Σ|m| = 8.64 μB on 12 of 56 sites
SCF iter   1: dr2=1.75e2  M=6.000 μB ∫|m|=9.050 μB
SCF iter   2: dr2=6.66e1  M=8.103 μB ∫|m|=9.118 μB
SCF iter   8: dr2=8.59e-2  M=10.000 μB ∫|m|=10.372 μB
SCF iter  15: F=-141531.505160 eV  dr2=3.54e-5  M=9.991 μB ∫|m|=10.371 μB
SCF converged after 15 iterations
Magnetization: 9.9911 μB (251.9955 up, 242.0045 down)
Absolute magnetization: 10.3823 μB (∫|ρ↑−ρ↓|, with the PAW one-centre terms)
E sigma→0 (E₀):  -141531.504731 eV

Our DFT code, spin-polarised r²SCAN+U with U in eV of Ru 3.39, polymorph S139, seeded moments: free atoms (some lines and columns)
Crystal: 56 atoms, lattice volume = 804.221 Å³
Starting moments: Σ|m| = 13.17 μB on 10 of 56 sites
SCF iter   1: F=-141372.210159 eV  dr2=2.08e2  M=6.906 μB ∫|m|=11.187 μB
SCF iter   2: F=-141482.931842 eV  dr2=7.42e1  M=8.000 μB ∫|m|=10.213 μB
SCF iter  20: F=-141530.270036 eV  dr2=4.04e0  M=8.000 μB ∫|m|=8.415 μB
SCF iter  39: F=-141532.416506 eV  dr2=1.30e-5  M=8.000 μB ∫|m|=8.450 μB
SCF converged after 39 iterations
Magnetization: 8.0000 μB (251.0000 up, 243.0000 down)
Absolute magnetization: 8.4641 μB (∫|ρ↑−ρ↓|, with the PAW one-centre terms)
E sigma→0 (E₀):  -141532.401825 eV

Our DFT code, spin-polarised r²SCAN+U with U in eV of Ru 3.39, polymorph S139, seeded moments: nominal charges (some lines and columns)
Crystal: 56 atoms, lattice volume = 804.221 Å³
Starting moments: Σ|m| = 12.57 μB on 10 of 56 sites
SCF iter   1: dr2=1.96e2  M=6.580 μB ∫|m|=11.026 μB
SCF iter   2: dr2=7.49e1  M=8.000 μB ∫|m|=10.178 μB
SCF iter  29: F=-141529.347326 eV  dr2=5.82e0  M=8.000 μB ∫|m|=8.410 μB
SCF iter  56: F=-141532.917591 eV  dr2=1.91e-5  M=8.000 μB ∫|m|=8.344 μB
SCF converged after 56 iterations
Magnetization: 8.0000 μB (251.0000 up, 243.0000 down)
Absolute magnetization: 8.3645 μB (∫|ρ↑−ρ↓|, with the PAW one-centre terms)
E sigma→0 (E₀):  -141532.917582 eV

Our DFT code, spin-polarised r²SCAN+U with U in eV of Ru 3.39, polymorph S139, seeded moments: last state (some lines and columns)
Crystal: 56 atoms, lattice volume = 804.221 Å³
Starting moments: Σ|m| = 6.97 μB on 10 of 56 sites
SCF iter   1: dr2=2.59e2  M=1.999 μB ∫|m|=6.549 μB
SCF iter   2: dr2=8.49e1  M=6.000 μB ∫|m|=7.502 μB
SCF iter   9: dr2=2.30e-2  M=8.000 μB ∫|m|=8.317 μB
SCF iter  16: F=-141532.917695 eV  dr2=1.06e-6  M=8.000 μB ∫|m|=8.343 μB
SCF converged after 16 iterations
Magnetization: 8.0000 μB (251.0000 up, 243.0000 down)
Absolute magnetization: 8.3635 μB (∫|ρ↑−ρ↓|, with the PAW one-centre terms)
E sigma→0 (E₀):  -141532.917687 eV

Our DFT code, spin-polarised r²SCAN+U with U in eV of Ru 3.48, polymorph S150, seeded moments: free atoms (some lines and columns)
Crystal: 56 atoms, lattice volume = 775.658 Å³
Starting moments: Σ|m| = 13.61 μB on 13 of 56 sites
SCF iter   1: F=-141405.580367 eV  dr2=1.73e2  M=6.000 μB ∫|m|=10.638 μB
SCF iter   2: F=-141515.704851 eV  dr2=3.07e1  M=9.000 μB ∫|m|=10.267 μB
SCF iter   9: F=-141532.798003 eV  dr2=2.77e-3  M=8.000 μB ∫|m|=8.696 μB
SCF iter  17: F=-141532.869905 eV  dr2=2.33e-5  M=8.000 μB ∫|m|=8.380 μB
SCF converged after 17 iterations
Magnetization: 8.0000 μB (251.0000 up, 243.0000 down)
Absolute magnetization: 8.3992 μB (∫|ρ↑−ρ↓|, with the PAW one-centre terms)
E sigma→0 (E₀):  -141532.869905 eV

Our DFT code, spin-polarised r²SCAN+U with U in eV of Ru 3.48, polymorph S150, seeded moments: nominal charges (some lines and columns)
Crystal: 56 atoms, lattice volume = 775.658 Å³
Starting moments: Σ|m| = 13.01 μB on 13 of 56 sites
SCF iter   1: dr2=1.71e2  M=6.000 μB ∫|m|=10.504 μB
SCF iter   2: dr2=2.99e1  M=9.001 μB ∫|m|=10.219 μB
SCF iter  10: F=-141531.050107 eV  dr2=4.01e-3  M=10.000 μB ∫|m|=10.653 μB
SCF iter  19: F=-141531.525190 eV  dr2=1.68e-5  M=9.963 μB ∫|m|=10.306 μB
SCF converged after 19 iterations
Magnetization: 9.9626 μB (251.9813 up, 242.0187 down)
Absolute magnetization: 10.3209 μB (∫|ρ↑−ρ↓|, with the PAW one-centre terms)
E sigma→0 (E₀):  -141531.523761 eV

Our DFT code, spin-polarised r²SCAN+U with U in eV of Ru 3.48, polymorph S150, seeded moments: last state (some lines and columns)
Crystal: 56 atoms, lattice volume = 775.658 Å³
Starting moments: Σ|m| = 8.72 μB on 12 of 56 sites
SCF iter   1: dr2=1.70e2  M=6.000 μB ∫|m|=8.454 μB
SCF iter   2: dr2=5.53e1  M=8.226 μB ∫|m|=9.047 μB
SCF iter  10: F=-141531.509554 eV  dr2=6.70e-3  M=9.637 μB ∫|m|=10.072 μB
SCF iter  18: F=-141531.525190 eV  dr2=8.99e-6  M=9.961 μB ∫|m|=10.304 μB
SCF converged after 18 iterations
Magnetization: 9.9609 μB (251.9804 up, 242.0196 down)
Absolute magnetization: 10.3192 μB (∫|ρ↑−ρ↓|, with the PAW one-centre terms)
E sigma→0 (E₀):  -141531.523707 eV

Our DFT code, spin-polarised r²SCAN+U with U in eV of Ru 3.4, polymorph S206, seeded moments: free atoms (some lines and columns)
Crystal: 56 atoms, lattice volume = 797.427 Å³
Starting moments: Σ|m| = 13.5 μB on 13 of 56 sites
SCF iter   1: F=-141377.359619 eV  dr2=2.02e2  M=6.151 μB ∫|m|=11.526 μB
SCF iter   2: F=-141482.011774 eV  dr2=7.35e1  M=7.993 μB ∫|m|=10.374 μB
SCF iter  16: F=-141531.350460 eV  dr2=2.54e0  M=8.000 μB ∫|m|=8.462 μB
SCF iter  30: F=-141532.970193 eV  dr2=2.06e-6  M=8.000 μB ∫|m|=8.368 μB
SCF converged after 30 iterations
Magnetization: 8.0000 μB (251.0000 up, 243.0000 down)
Absolute magnetization: 8.3884 μB (∫|ρ↑−ρ↓|, with the PAW one-centre terms)
E sigma→0 (E₀):  -141532.970193 eV

Our DFT code, spin-polarised r²SCAN+U with U in eV of Ru 3.4, polymorph S206, seeded moments: nominal charges (some lines and columns)
Crystal: 56 atoms, lattice volume = 797.427 Å³
Starting moments: Σ|m| = 12.9 μB on 13 of 56 sites
SCF iter   1: dr2=1.96e2  M=6.048 μB ∫|m|=11.405 μB
SCF iter   2: dr2=7.29e1  M=8.009 μB ∫|m|=10.351 μB
SCF iter  13: F=-141531.653709 eV  dr2=2.09e-1  M=9.999 μB ∫|m|=10.406 μB
SCF iter  24: F=-141531.830170 eV  dr2=3.62e-5  M=9.596 μB ∫|m|=9.955 μB
SCF converged after 24 iterations
Magnetization: 9.5962 μB (251.7981 up, 242.2019 down)
Absolute magnetization: 9.9752 μB (∫|ρ↑−ρ↓|, with the PAW one-centre terms)
E sigma→0 (E₀):  -141531.822435 eV

Our DFT code, spin-polarised r²SCAN+U with U in eV of Ru 3.4, polymorph S206, seeded moments: last state (some lines and columns)
Crystal: 56 atoms, lattice volume = 797.427 Å³
Starting moments: Σ|m| = 6.98 μB on 10 of 56 sites
SCF iter   1: dr2=2.73e2  M=1.997 μB ∫|m|=5.988 μB
SCF iter   2: dr2=7.91e1  M=6.055 μB ∫|m|=7.739 μB
SCF iter   8: dr2=5.63e-2  M=8.000 μB ∫|m|=8.364 μB
SCF iter  14: F=-141532.970185 eV  dr2=6.52e-6  M=8.000 μB ∫|m|=8.368 μB
SCF converged after 14 iterations
Magnetization: 8.0000 μB (251.0000 up, 243.0000 down)
Absolute magnetization: 8.3890 μB (∫|ρ↑−ρ↓|, with the PAW one-centre terms)
E sigma→0 (E₀):  -141532.970185 eV
